# Optical properties: Ho2Re3H18, polymorph S24

The nominal charges in Ho2Re3H18 are Ho +3, Re +4 and H -1.

Optical properties of Ho2Re3H18 in polymorph S24
Structure: S24 (P1), 46 atoms
4f electrons kept in the core: Ho
Method: independent electrons in r²SCAN+rVV10, shifted by 0.34 eV to HSE06's gap
Left out: excitons, local fields (not in the ±; a field response has them), transitions that need a phonon, spin–orbit coupling in the spectrum, bands over 21 eV up
Not converged with the k-mesh: the permittivity and index
Not converged with the k-mesh: the birefringence

VASP, static dielectric tensor before the shift
     E(ev)        X           Y           Z          XY          YZ          ZX
    0.000000   26.408511   11.527940   10.665072    0.513167    0.286300   -0.545062

VASP, HSE06's levels at the band edges (eV)
 k-point     4 :       0.0000    0.3333    0.0000
  band No.  band energies     occupation
     74       2.7044      2.00000
     75       3.3989      2.00000
     76       4.8393      0.00000
     77       5.1443      0.00000
 k-point    14 :       0.4000    0.3333    0.5000
  band No.  band energies     occupation
     74       2.4074      2.00000
     75       2.6361      2.00000
     76       3.7511      0.00000
     77       5.3861      0.00000

Direct transitions in r²SCAN+rVV10, with oscillator strengths f along x, y, z
lowest: 0.356 eV at (0.5, 0.333, 0), (Re d 74% and Ho d 11%) → (Re d 77% and Ho d 11%), f = 5.5365, 0.0234, 0.0189

First and highest prominent peaks of the mean ε₂ below 11 eV
1.00 eV: 10.99, Re d → Re d 60% and Re d → Ho d 9%
3.76 eV: 6.91, Re d → Ho d 39% and Re d → Re d 29%
7.24 eV: 8.12, Re d → Ho d 22% and Re d → Re d 17%

Colour of daylight after 10 µm (CIELAB)
after the shift: L* 0, a* 0, b* 0
with no shift: L* 0, a* 0, b* 0

Values (± is the change between k-meshes, and at least the last digit; the spectrum's two meshes share their count along a₂)
Gap in r²SCAN+rVV10 (eV): 0.01
Gap in HSE06 (eV): 0.35 ± 0.05
Least direct gap after the shift (eV): 0.70 ± 0.05
Gap in HSE06 with r²SCAN's spin–orbit change (eV): 0.25 ± 0.05
Mean electronic permittivity after the shift: 13.31 ± 2.70
Most that the missing bands could add to it, by the sum rule: 0.14
Mean permittivity with no shift: 16.20
Mean index at 2500 nm: 3.771 ± 0.449
Birefringence at 2500 nm without local fields: 1.751 ± 1.634
Energy at which absorption first reaches 1 per µm (eV): 0.72 ± 0.38
Absorption 0.5 eV above the least direct gap (1/µm): 16.2 ± 2.5
Ideal solar efficiency of a 500 nm film (%): 6.3 ± 2.6
Solar limit of a perfect absorber with the same gap (%): 7.4 ± 2.5

Wall time and hardware
Rough PBE steps, only to start the orbitals (for the spectrum), in VASP at 600 eV, 46 atoms of S24 (P1), 23 k-points, 125 bands: 66 s on 60 CPU cores (Intel(R) Xeon(R) Processor)
r²SCAN+rVV10, self-consistent (for the spectrum), in VASP at 600 eV, 46 atoms of S24 (P1), 23 k-points, 125 bands: 147 s on 60 CPU cores (Intel(R) Xeon(R) Processor)
r²SCAN+rVV10, dielectric function at the held density (for the spectrum), in VASP at 600 eV, 46 atoms of S24 (P1), 16 k-points, 190 bands: 66 s on 60 CPU cores (Intel(R) Xeon(R) Processor)
r²SCAN+rVV10, dielectric function at the held density (for the spectrum), in VASP at 600 eV, 46 atoms of S24 (P1), 43 k-points, 200 bands: 131 s on 60 CPU cores (Intel(R) Xeon(R) Processor)
r²SCAN+rVV10, dielectric function at the held density (for the spectrum), in VASP at 600 eV, 46 atoms of S24 (P1), 28 k-points, 195 bands: 100 s on 60 CPU cores (Intel(R) Xeon(R) Processor)
r²SCAN+rVV10, dipoles at single k-points at the held density (for the spectrum), in VASP at 600 eV, 46 atoms of S24 (P1), 4 k-points, 180 bands: 49 s on 60 CPU cores (Intel(R) Xeon(R) Processor)
Rough PBE steps, only to start the orbitals (for HSE06's gap), in VASP at 500 eV, 46 atoms of S24 (P1), 16 k-points, 120 bands: 26 s on 60 CPU cores (Intel(R) Xeon(R) Processor)
r²SCAN, self-consistent (for HSE06's gap), in VASP at 500 eV, 46 atoms of S24 (P1), 16 k-points, 120 bands: 44 s on 60 CPU cores (Intel(R) Xeon(R) Processor)
r²SCAN, continued with the band edges' points (for HSE06's gap), in VASP at 500 eV, 46 atoms of S24 (P1), 17 k-points, 117 bands: 49 s on 60 CPU cores (Intel(R) Xeon(R) Processor)
HSE06, self-consistent from converged r²SCAN orbitals (for HSE06's gap), in VASP at 500 eV, 46 atoms of S24 (P1), 17 k-points, 90 bands: 859 s on 60 CPU cores (Intel(R) Xeon(R) Processor)
Rough PBE steps, only to start the orbitals (for the error bar of HSE06's gap), in VASP at 500 eV, 46 atoms of S24 (P1), 8 k-points, 117 bands: 13 s on 60 CPU cores (Intel(R) Xeon(R) Processor)
r²SCAN, self-consistent (for the error bar of HSE06's gap), in VASP at 500 eV, 46 atoms of S24 (P1), 8 k-points, 117 bands: 23 s on 60 CPU cores (Intel(R) Xeon(R) Processor)
r²SCAN, continued with the band edges' points (for the error bar of HSE06's gap), in VASP at 500 eV, 46 atoms of S24 (P1), 10 k-points, 117 bands: 34 s on 60 CPU cores (Intel(R) Xeon(R) Processor)
HSE06, self-consistent from converged r²SCAN orbitals (for the error bar of HSE06's gap), in VASP at 500 eV, 46 atoms of S24 (P1), 10 k-points, 90 bands: 239 s on 60 CPU cores (Intel(R) Xeon(R) Processor)
Rough PBE steps, only to start the orbitals (for the spin–orbit change), in VASP at 500 eV, 46 atoms of S24 (P1), 8 k-points, 117 bands: 18 s on 60 CPU cores (Intel(R) Xeon(R) Processor)
r²SCAN, self-consistent (for the spin–orbit change), in VASP at 500 eV, 46 atoms of S24 (P1), 8 k-points, 117 bands: 35 s on 60 CPU cores (Intel(R) Xeon(R) Processor)
r²SCAN, continued with the band edges' points (for the spin–orbit change), in VASP at 500 eV, 46 atoms of S24 (P1), 10 k-points, 117 bands: 57 s on 60 CPU cores (Intel(R) Xeon(R) Processor)
Rough PBE steps, only to start the orbitals of spinors (for the spin–orbit change), in VASP at 500 eV, 46 atoms of S24 (P1), 12 k-points, 234 bands: 123 s on 60 CPU cores (Intel(R) Xeon(R) Processor)
r²SCAN with spin–orbit coupling, self-consistent (for the spin–orbit change), in VASP at 500 eV, 46 atoms of S24 (P1), 12 k-points, 234 bands: 217 s on 60 CPU cores (Intel(R) Xeon(R) Processor)
r²SCAN with spin–orbit coupling, continued with the band edges' points (for the spin–orbit change), in VASP at 500 eV, 46 atoms of S24 (P1), 14 k-points, 234 bands: 205 s on 60 CPU cores (Intel(R) Xeon(R) Processor)

Further known sources of error: the limited number of empty bands.
